# A shear to the peak of the stress for S10: In3Ag3N4O16

Its self-consistent runs, the preliminary ones and those for corrections included. Energies and band edges depend on the cutoff and k-points, and different programs and functionals share no zero. A gap that is reported also takes in k-points off these meshes
| Program | Functional | Cutoff (eV) | Cell | Å³/atom | k-points | Energy (eV) | Band edges on its mesh (eV) | Pressure (GPa) | Largest force (eV/Å) |
| --- | --- | --- | --- | --- | --- | --- | --- | --- | --- |
| Our DFT code | r2scan+rvv10 | 500 | Ag3In3N4O16 | 12.323 | 18 | −50243.33864 | 6.4616 8.3251 | −0.001 | 0.0060 |
| Our DFT code | r2scan+rvv10 | 500 | Ag3In3N4O16 | 12.323 | 67 | −50243.33861 | 6.4602 8.3251 | −0.001 | 0.0060 |
| Our DFT code | r2scan+rvv10 | 500 | Ag3In3N4O16 | 12.323 | 30 | −50243.33620 | 6.4610 8.3223 | 0.016 | 0.0010 |
| Our DFT code | r2scan+rvv10 | 500 | Ag3In3N4O16 | 12.447 | 30 | −50243.32129 | 6.3288 8.1378 | −0.794 | 0.0023 |
| Our DFT code | r2scan+rvv10 | 500 | Ag3In3N4O16 | 12.447 | 30 | −50243.32733 | 6.3212 8.1575 | −0.656 | 0.0014 |
| Our DFT code | r2scan+rvv10 | 500 | Ag3In3N4O16 | 12.447 | 30 | −50243.32961 | 6.3127 8.1578 | −0.473 | 0.0016 |
| Our DFT code | r2scan+rvv10 | 500 | Ag3In3N4O16 | 12.323 | 30 | −50243.33458 | 6.4752 8.3258 | 0.094 | 0.0017 |
| Our DFT code | r2scan+rvv10 | 500 | Ag3In3N4O16 | 12.323 | 30 | −50243.33567 | 6.4444 8.3124 | −0.053 | 0.0011 |
| Our DFT code | r2scan+rvv10 | 500 | Ag3In3N4O16 | 12.325 | 30 | −50243.33646 | 6.4553 8.3187 | −0.002 | 0.0006 |
| Our DFT code | r2scan+rvv10 | 500 | Ag3In3N4O16 | 12.330 | 30 | −50243.30509 | 6.4275 8.3027 | 0.045 | 0.0015 |
| Our DFT code | r2scan+rvv10 | 500 | Ag3In3N4O16 | 12.345 | 30 | −50243.30520 | 6.4115 8.2827 | −0.007 | 0.0017 |
| Our DFT code | r2scan+rvv10 | 500 | Ag3In3N4O16 | 12.344 | 30 | −50243.30520 | 6.4127 8.2841 | −0.001 | 0.0020 |
| Our DFT code | r2scan+rvv10 | 500 | Ag3In3N4O16 | 12.369 | 30 | −50243.21076 | 6.3456 8.2507 | 0.191 | 0.0015 |
| Our DFT code | r2scan+rvv10 | 500 | Ag3In3N4O16 | 12.408 | 30 | −50243.21266 | 6.3048 8.1961 | 0.013 | 0.0014 |
| Our DFT code | r2scan+rvv10 | 500 | Ag3In3N4O16 | 12.431 | 30 | −50243.21315 | 6.2893 8.1713 | −0.010 | 0.0014 |
| Our DFT code | r2scan+rvv10 | 500 | Ag3In3N4O16 | 12.442 | 30 | −50243.21306 | 6.2827 8.1606 | 0.005 | 0.0019 |
| Our DFT code | r2scan+rvv10 | 500 | Ag3In3N4O16 | 12.540 | 30 | −50243.10668 | 6.2518 8.0181 | 0.081 | 0.0017 |
| Our DFT code | r2scan+rvv10 | 500 | Ag3In3N4O16 | 12.646 | 30 | −50243.11278 | 6.1965 7.9002 | −0.043 | 0.0015 |
| Our DFT code | r2scan+rvv10 | 500 | Ag3In3N4O16 | 12.640 | 30 | −50243.11266 | 6.2042 7.9092 | −0.002 | 0.0020 |
| Our DFT code | r2scan+rvv10 | 500 | Ag3In3N4O16 | 12.836 | 30 | −50243.00241 | 6.1064 7.6308 | −0.167 | 0.0008 |
| Our DFT code | r2scan+rvv10 | 500 | Ag3In3N4O16 | 12.769 | 30 | −50243.00449 | 6.1579 7.7112 | −0.047 | 0.0015 |
| Our DFT code | r2scan+rvv10 | 500 | Ag3In3N4O16 | 12.761 | 30 | −50243.00418 | 6.1671 7.7210 | −0.004 | 0.0014 |
| Our DFT code | r2scan+rvv10 | 500 | Ag3In3N4O16 | 12.882 | 30 | −50242.89176 | 6.1054 7.5274 | −0.101 | 0.0017 |
| Our DFT code | r2scan+rvv10 | 500 | Ag3In3N4O16 | 12.880 | 30 | −50242.89262 | 6.1226 7.5281 | −0.017 | 0.0020 |
| Our DFT code | r2scan+rvv10 | 500 | Ag3In3N4O16 | 12.890 | 30 | −50242.89224 | 6.1146 7.5072 | −0.006 | 0.0020 |
| Our DFT code | r2scan+rvv10 | 500 | Ag3In3N4O16 | 12.928 | 30 | −50242.89813 | 6.0903 7.4483 | −0.214 | 0.0003 |
| Our DFT code | r2scan+rvv10 | 500 | Ag3In3N4O16 | 12.970 | 30 | −50242.91503 | 5.8491 7.3776 | −0.672 | 0.0010 |
| Our DFT code | r2scan+rvv10 | 500 | Ag3In3N4O16 | 12.881 | 30 | −50242.91887 | 5.7524 7.4849 | −0.361 | 0.0010 |
| Our DFT code | r2scan+rvv10 | 500 | Ag3In3N4O16 | 12.777 | 30 | −50242.96765 | 6.0966 7.6591 | −0.088 | 0.0011 |
| Our DFT code | r2scan+rvv10 | 500 | Ag3In3N4O16 | 12.724 | 30 | −50242.98022 | 6.2342 7.7154 | 0.052 | 0.0006 |
| Our DFT code | r2scan+rvv10 | 500 | Ag3In3N4O16 | 12.730 | 30 | −50242.98483 | 6.2141 7.7029 | 0.015 | 0.0018 |
| Our DFT code | r2scan+rvv10 | 500 | Ag3In3N4O16 | 12.732 | 30 | −50242.98461 | 6.1924 7.7016 | 0.017 | 0.0014 |
| Our DFT code | r2scan+rvv10 | 500 | Ag3In3N4O16 | 12.736 | 30 | −50242.98455 | 6.1861 7.6969 | 0.003 | 0.0020 |
| Our DFT code | r2scan+rvv10 | 500 | Ag3In3N4O16 | 12.701 | 30 | −50243.05920 | 6.1873 7.8193 | 0.013 | 0.0011 |
| Our DFT code | r2scan+rvv10 | 500 | Ag3In3N4O16 | 12.708 | 30 | −50243.05922 | 6.1823 7.8112 | 0.005 | 0.0017 |
| Our DFT code | r2scan+rvv10 | 500 | Ag3In3N4O16 | 12.822 | 30 | −50242.94924 | 6.1356 7.6229 | −0.047 | 0.0016 |
| Our DFT code | r2scan+rvv10 | 500 | Ag3In3N4O16 | 12.818 | 30 | −50242.94910 | 6.1439 7.6270 | −0.005 | 0.0027 |
| Our DFT code | r2scan+rvv10 | 500 | Ag3In3N4O16 | 12.818 | 30 | −50242.94895 | 6.1439 7.6265 | 0.003 | 0.0017 |
| Our DFT code | r2scan+rvv10 | 500 | Ag3In3N4O16 | 12.790 | 30 | −50242.97665 | 6.1556 7.6733 | 0.002 | 0.0008 |
| Our DFT code | r2scan+rvv10 | 500 | Ag3In3N4O16 | 12.847 | 30 | −50242.92078 | 6.1323 7.5802 | −0.003 | 0.0006 |
| Our DFT code | r2scan+rvv10 | 500 | Ag3In3N4O16 | 12.852 | 30 | −50242.92055 | 6.1308 7.5725 | 0.003 | 0.0012 |
